# The study of a defect for F1-1: Ba12Mg7Be2As6Cl24

Its self-consistent runs, the preliminary ones and those for corrections included. Energies and band edges depend on the cutoff and k-points, and different programs and functionals share no zero. A gap that is reported also takes in k-points off these meshes
| Program | Functional | Cutoff (eV) | Cell | Å³/atom | k-points | Energy (eV) | Band edges on its mesh (eV) | Pressure (GPa) | Largest force (eV/Å) |
| --- | --- | --- | --- | --- | --- | --- | --- | --- | --- |
| Our DFT code | r2scan+rvv10 | 500 | Ba12Mg7Be2As6Cl24 | 28.406 | 6 | −140497.12375 | 5.6374 7.7148 | 0.040 | 0.0304 |
| Our DFT code | r2scan+rvv10 | 500 | Ba12Mg7Be2As6Cl24 | 28.422 | 6 | −140497.12495 | 5.6303 7.7082 | 0.000 | 0.0018 |
| Our DFT code | r2scan+rvv10 | 500 | Ba12Mg7Be2As6Cl24 | 28.422 | 18 | −140497.12853 | 5.6301 7.7079 | 0.001 | 0.0043 |
| Our DFT code | r2scan (the frozen core as stored) | 500 | Ba12Mg7Be2As6Cl24 | 28.422 | 6 | −140549.49560 | 5.6553 7.7602 | 0.677 | 0.0513 |
| Our DFT code | r2scan (the frozen core as stored) | 500 | Ba12Mg7Be2As6Cl24 | 28.422 | 18 | −140549.49907 | 5.6551 7.7599 | 0.677 | 0.0514 |
| Our DFT code | r2scan (the frozen core as stored) | 500 | Ba12Mg7Be2As6Cl24 | 28.422 | 18 | −140549.49907 | 5.6551 7.7599 |  |  |
| Our DFT code | hse06 (the frozen core as stored) | 500 | Ba12Mg7Be2As6Cl24 | 28.422 | 3 | −140276.94843 | 5.3815 7.8144 |  |  |
| Our DFT code | r2scan (the frozen core as stored) | 500 | Ba12Mg7Be2As6Cl24 | 28.422 | 10 | −140549.49892 | 5.6551 7.7601 | 0.677 | 0.0515 |
| VASP | r2scan | 420 | Ba12Mg7Be2As6Cl24 | 28.422 | 10 | −699.10025 |  | 0.950 | 0.0734 |
| VASP | r2scan+rvv10 | 420 | Ba12Mg7Be2As6Cl24 | 28.422 | 10 | −689.80417 |  | 0.351 | 0.0587 |
| Our DFT code | r2scan | 500 | Ba12Mg7Be2As6Cl24 | 28.422 | 6 | −140549.51369 | 5.6576 7.7629 | 0.688 | 0.0474 |
| Our DFT code | r2scan | 500 | Ba12Mg7Be2As6Cl24 | 28.422 | 18 | −140549.51715 | 5.6574 7.7627 | 0.688 | 0.0476 |
| Our DFT code | r2scan | 500 | Ba12Mg7Be2As6Cl24 | 28.422 | 6 | −140549.51369 | 5.6576 7.7629 |  |  |
| Our DFT code | r2scan | 500 | Ba12Mg7Be2As6Cl24 | 28.422 | 7 | −140549.51706 | 5.6574 7.8111 |  |  |
| VASP | r2scan+rvv10 | 420 | As2 | 28.398 | 133 | −29.14226 |  | −0.436 | 0.1242 |
| VASP | r2scan+rvv10 | 420 | Ba1 | 65.100 | 47 | −26.19049 |  | −0.203 | 0.0000 |
| VASP | r2scan+rvv10 | 420 | Be2 | 7.907 | 259 | −8.67467 |  | 0.134 | 0.0000 |
| VASP | r2scan+rvv10 | 420 | Mg2 | 22.578 | 105 | −8.04282 |  | −0.419 | 0.0000 |
| VASP | r2scan+rvv10 (spin) | 420 | O2 | 764.940 | 1 | −11.34130 |  | −0.025 | 1.5171 |
| Our DFT code | r2scan+rvv10 (spin) | 500 | Mg24As16 | 23.670 | 4 | −124068.03210 | 5.5261 7.3232 | −0.536 | 0.0177 |
| Our DFT code | r2scan+rvv10 | 500 | Mg24As16 | 23.542 | 3 | −124068.02375 | 5.5731 7.3797 | −0.244 | 0.0148 |
| Our DFT code | r2scan+rvv10 | 500 | Mg24As16 | 23.542 | 8 | −124068.04754 | 5.5722 7.3795 | −0.236 | 0.0131 |
| Our DFT code | r2scan+rvv10 (spin) | 500 | Ba4Cl8 | 29.701 | 12 | −32547.60426 | 3.3982 8.8678 | −0.966 | 0.0570 |
| Our DFT code | r2scan+rvv10 | 500 | Ba4Cl8 | 28.898 | 10 | −32547.63626 | 3.6880 9.1339 | −0.001 | 0.0064 |
| Our DFT code | r2scan+rvv10 | 500 | Ba4Cl8 | 28.898 | 28 | −32547.63634 | 3.6879 9.1339 | −0.001 | 0.0063 |
| Our DFT code | r2scan+rvv10 (spin) | 500 | Mg1Be2As2 | 15.918 | 24 | −11841.34659 | 8.9355 9.7081 | −0.743 | 0.1017 |
| Our DFT code | r2scan+rvv10 | 500 | Mg1Be2As2 | 15.771 | 24 | −11841.35048 | 9.0291 9.8671 | −0.010 | 0.0016 |
| Our DFT code | r2scan+rvv10 | 500 | Mg1Be2As2 | 15.771 | 69 | −11841.36640 | 9.0265 9.8674 | −0.031 | 0.0107 |
| Our DFT code | r2scan+rvv10 (spin) | 500 | Be8As16 | 19.046 | 8 | −78564.71805 | 8.1859 8.7886 | −1.261 | 0.1051 |
| Our DFT code | r2scan+rvv10 | 500 | Be8As16 | 18.745 | 8 | −78564.75148 | 8.4034 9.0107 | 0.003 | 0.0056 |
| Our DFT code | r2scan+rvv10 | 500 | Be8As16 | 18.745 | 33 | −78564.95565 | 8.3986 9.0077 | −0.066 | 0.0380 |
| Our DFT code | r2scan+rvv10 (spin) | 500 | Be2O2 | 6.847 | 48 | −1329.85308 | 5.6032 14.1057 | −0.891 | 0.0159 |
| Our DFT code | r2scan+rvv10 | 500 | Be2O2 | 6.820 | 30 | −1329.85340 | 5.6556 14.1928 | −0.020 | 0.0001 |
| Our DFT code | r2scan+rvv10 | 500 | Be2O2 | 6.820 | 120 | −1329.85342 | 5.6556 14.1928 | −0.020 | 0.0000 |
| Our DFT code | r2scan+rvv10 (spin) | 500 | Ba1Mg2As2 | 27.092 | 12 | −19546.62819 | 6.8393 8.3662 | −0.663 | 0.0158 |
| Our DFT code | r2scan+rvv10 | 500 | Ba1Mg2As2 | 26.855 | 12 | −19546.63151 | 6.9299 8.4541 | −0.234 | 0.0120 |
| Our DFT code | r2scan+rvv10 | 500 | Ba1Mg2As2 | 26.855 | 44 | −19546.64304 | 6.9259 8.4535 | −0.247 | 0.0106 |

Its other runs
| Program | Run | Functional | Cutoff or basis | Atoms | k-mesh | Charge | Energy (eV) | Levels round the gap (eV) |
| --- | --- | --- | --- | --- | --- | --- | --- | --- |
| VASP | supercell | pbesol | 300 eV | 102 | one point |  | −440.91931 | 1.971 2.205 4.208 4.254 |
| VASP | supercell | pbesol | 300 eV | 102 | one point | -1 | −440.90085 | 1.938 2.161 4.139 4.194 |
| VASP | supercell | pbesol | 300 eV | 102 | one point | -1 | −440.88965 | 1.900 2.138 4.151 4.221 |
| VASP | supercell | pbesol | 300 eV | 102 | one point | -1 | −441.30508 | 1.959 2.180 4.210 4.270 |
| VASP | supercell | pbesol | 300 eV | 102 | one point | +1 | −446.27729 | 1.763 1.958 3.279 4.054 |
| VASP | supercell | pbesol | 300 eV | 102 | one point | +1 | −446.20516 | 1.868 2.084 3.913 4.105 |
| VASP | supercell | pbesol | 300 eV | 102 | one point | -1 | −441.32931 | 1.972 2.213 4.219 4.261 |
| VASP | supercell | pbesol | 300 eV | 102 | one point |  | −443.58172 | 1.887 2.152 4.135 4.181; 1.765 1.961 2.326 4.143 |
| VASP | supercell | pbesol | 300 eV | 102 | one point |  | −443.59185 | 1.961 2.302 4.150 4.206; 1.825 2.006 2.594 4.158 |
| VASP | supercell | pbesol | 300 eV | 102 | one point |  | −443.58208 | 1.888 2.146 4.143 4.189; 1.770 1.961 2.316 4.150 |
| VASP | supercell | r2scan+rvv10 | 420 eV | 102 | one point |  | −1379.71791 | 1.840 2.109 4.462 4.529 |
| VASP | supercell | r2scan+rvv10 | 420 eV | 102 | one point | -1 | −1376.57354 | 1.827 2.106 4.475 4.526 |
| VASP | supercell | r2scan+rvv10 | 420 eV | 102 | one point | +1 | −1381.29270 | 1.600 1.831 3.307 4.305 |
| VASP | supercell | r2scan+rvv10 | 420 eV | 102 | one point |  | −1378.80384 | 1.790 2.084 4.388 4.471; 1.667 1.881 2.642 4.392 |
